# Phonons of Cu3Cl4 in DFT: Na2Cu4TeCl8

Calculated with VASP (r²SCAN+rVV10) and phonopy.

## The displacements

| Run | Atom | Displacement (Å) | Energy above the undisplaced cell (meV) | Restoring force over displacement (eV/Å²) | Electronic steps |
| --- | --- | --- | --- | --- | --- |
| 1 | Cl 1 | 0.0000 −0.0200 0.0000 | 1.16 | 5.482 | 27 |
| 2 | Cl 1 | −0.0081 0.0081 −0.0164 | 1.29 | 5.764 | 27 |
| 3 | Cu 33 | −0.0081 0.0081 −0.0164 | 0.94 | 4.647 | 26 |
| 4 | Cu 41 | −0.0081 0.0081 −0.0164 | 0.99 | 4.651 | 26 |
| 5 | Cl 1 | 0.0000 0.0200 0.0000 | 1.19 | 5.525 | 27 |
| 6 | Cl 1 | 0.0081 −0.0081 0.0164 | 1.22 | 6.155 | 26 |
| 7 | Cu 33 | 0.0081 −0.0081 0.0164 | 0.90 | 4.281 | 26 |
| 8 | Cu 41 | 0.0081 −0.0081 0.0164 | 0.94 | 4.280 | 26 |

## The run that the report quotes

```
DAV:  21    -0.477017039810E+03   -0.13286E-03   -0.46219E-04 22496   0.156E-01    0.120E-01
DAV:  22    -0.477017125994E+03   -0.86184E-04   -0.17555E-04 21896   0.109E-01    0.844E-02
DAV:  23    -0.477017172199E+03   -0.46206E-04   -0.98982E-05 20852   0.685E-02    0.492E-02
DAV:  24    -0.477017190425E+03   -0.18226E-04   -0.55413E-05 21128   0.553E-02    0.282E-02
DAV:  25    -0.477017200195E+03   -0.97703E-05   -0.37005E-05 21016   0.348E-02    0.178E-02
DAV:  26    -0.477017202900E+03   -0.27043E-05   -0.11874E-05 13964   0.213E-02    0.160E-02
DAV:  27    -0.477017202779E+03    0.12098E-06   -0.39478E-06 11216   0.122E-02
   1 F= -.47701720E+03 E0= -.47690466E+03  d E =-.225088E+00  mag=     7.4755
```

```
  FREE ENERGIE OF THE ION-ELECTRON SYSTEM (eV)
  ---------------------------------------------------
  free  energy   TOTEN  =      -477.01720278 eV

  energy  without entropy=     -476.79211500  energy(sigma->0) =     -476.90465889
 POSITION                                       TOTAL-FORCE (eV/Angst)
 -----------------------------------------------------------------------------------
     -9.14448     -3.91631     -3.95974         0.023757     -0.110991      0.029963
     -9.14448      1.27185     -3.95974         0.000248      0.000009      0.004474
     -3.93631     -3.93631     -3.95974         0.000281     -0.000872      0.004426
     -3.93631      1.27185     -3.95974         0.000635     -0.000458      0.004204
     -6.54039      3.87593     -9.19808         0.000246     -0.001134      0.003813
     -6.54039     -1.33223     -9.19808         0.000177     -0.000596      0.004393
    -11.74856      3.87593     -9.19808         0.000398     -0.000555      0.004244
    -11.74856     -1.33223     -9.19808         0.000368     -0.000383      0.004652
    -11.68817     -6.48001     -3.95974         0.003101      0.002880      0.004909
    -11.68817     -1.27185     -3.95974        -0.008661      0.007056      0.003860
     -6.48001     -6.48001     -3.95974        -0.008594      0.007876      0.004265
     -6.48001     -1.27185     -3.95974         0.008227      0.007869      0.006836
     -9.08409      1.33223     -9.19808        -0.000114     -0.000806      0.004575
     -9.08409     -3.87593     -9.19808         0.000349     -0.000428      0.004223
    -14.29225      1.33223     -9.19808         0.000483     -0.000590      0.004187
    -14.29225     -3.87593     -9.19808         0.000709     -0.000749      0.003936
     -3.87593     -1.33223     -1.27860        -0.000010     -0.000660     -0.004406
     -3.87593     -6.54040     -1.27860         0.000033     -0.000577     -0.004340
     -9.08409     -1.33223     -1.27860         0.000685      0.007505      0.003452
     -9.08409     -6.54040     -1.27860         0.002121      0.007730     -0.013074
    -11.68817     -3.93632     -6.51694        -0.000592     -0.000245     -0.004918
    -11.68817      1.27185     -6.51694         0.000172     -0.000172     -0.004394
     -6.48001     -3.93632     -6.51694         0.000429      0.001707     -0.004286
     -6.48001      1.27185     -6.51694         0.000583     -0.000198     -0.004161
     -1.33223     -3.87593     -1.27860        -0.000404      0.001710     -0.003812
     -1.33223     -9.08409     -1.27860         0.000038      0.000232     -0.004362
     -6.54039     -3.87593     -1.27860        -0.002051      0.001565     -0.006699
     -6.54039     -9.08409     -1.27860         0.000037      0.000225     -0.004626
     -9.14447     -6.48001     -6.51694         0.000676      0.003497     -0.001310
     -9.14447     -1.27185     -6.51694        -0.000406      0.007372     -0.013236
     -3.93631     -6.48001     -6.51694        -0.000029     -0.000212     -0.004202
     -3.93631     -1.27185     -6.51694        -0.000424     -0.000207     -0.004483
      0.00000      0.00000      0.00000         0.001000     -0.000210     -0.000418
      0.00000     -5.20816      0.00000        -0.000026      0.000664      0.000924
     -5.20816      0.00000      0.00000        -0.000353      0.000365      0.000116
     -5.20816     -5.20816      0.00000         0.000220      0.000116     -0.000075
     -7.81224     -2.60408     -5.23834         0.025409      0.021854     -0.024665
     -7.81224      2.60408     -5.23834        -0.000695     -0.000877      0.000107
     -2.60408     -2.60408     -5.23834         0.000600      0.000404     -0.000074
     -2.60408      2.60408     -5.23834        -0.000332     -0.000142     -0.000450
    -10.41632     -2.60408     -2.61917        -0.016243      0.030184      0.025123
    -10.41632     -7.81224     -2.61917         0.006972      0.006462     -0.000798
     -5.20816     -2.60408     -2.61917         0.006372      0.008153     -0.000258
     -5.20816     -7.81224     -2.61917         0.007630      0.007086      0.001573
     -7.81224     -5.20816     -7.85751         0.006213      0.007514     -0.000422
     -7.81224     -0.00000     -7.85751         0.005693      0.007163      0.000545
    -13.02040     -5.20816     -7.85751         0.007230      0.007699      0.000257
    -13.02040     -0.00000     -7.85751         0.007131      0.007543     -0.000164
     -2.60408     -5.20816     -2.61917        -0.008199     -0.006838     -0.000468
     -2.60408     -0.00000     -2.61917        -0.007271     -0.007326     -0.001350
     -7.81224     -5.20816     -2.61917        -0.026808      0.007875     -0.018907
     -7.81224     -0.00000     -2.61917        -0.006588     -0.008627      0.000700
    -10.41632      2.60408     -7.85751        -0.008241     -0.007147     -0.000286
    -10.41632     -2.60408     -7.85751        -0.007722     -0.006371      0.000608
     -5.20816      2.60408     -7.85751        -0.007464     -0.006684      0.000125
     -5.20816     -2.60408     -7.85751        -0.006997     -0.006261      0.000157
 -----------------------------------------------------------------------------------
    total drift:                               -0.012344      0.011586     -0.001916
```

## Frequencies at the wave vectors that the supercell holds, in THz

(0.500, 0.500, 0.000): 1.14 1.20 1.26 1.31 1.36 1.61 1.98 2.44 2.99 5.31 5.34 5.45 6.16 6.86 6.90 6.93 7.15 7.53 8.04 8.08 8.39

(0.000, 0.500, 0.000): 1.22 1.41 1.58 1.74 1.81 1.84 2.28 2.34 2.55 5.08 5.47 5.51 5.92 6.85 7.03 7.33 7.36 7.48 7.63 7.98 8.11

(0.000, 0.000, 0.500): 1.41 1.41 1.53 1.53 1.70 2.02 2.09 2.09 2.25 5.18 5.64 5.64 5.75 6.76 6.76 7.52 7.56 7.56 7.60 7.88 8.20
